# Searches of neighbouring compositions: Sr2CdSi6Pb3O18

DFT here is VASP in r²SCAN+rVV10. “The potential” is a learned interatomic potential.

SrCdSi4Pb2O12, as DFT relaxed it:
P-1; a 7.921, b 8.592, c 9.242, α 105.4, β 102.8, γ 101.6
Sr 2i 0.460 0.740 0.999
Cd 2i 0.560 0.765 0.518
Si 2i 0.221 0.813 0.285
Si 2i 0.784 0.984 0.947
Si 2i 0.789 0.652 0.197
Si 2i 0.782 0.457 0.429
Pb 2i 0.159 0.397 0.184
Pb 2i 0.856 0.073 0.359
O 2i 0.242 0.869 0.131
O 2i 0.743 0.489 0.259
O 2i 0.333 0.677 0.289
O 2i 0.704 0.029 0.094
O 2i 0.700 0.571 0.010
O 2i 0.323 0.200 0.176
O 2i 0.700 0.793 0.272
O 2i 0.281 0.976 0.439
O 2i 0.008 0.720 0.247
O 1a 0.000 0.000 0.000
O 2i 0.709 0.581 0.548
O 2i 0.313 0.739 0.608
O 1g 0.000 0.500 0.500
Sr has 8 O at 2.58–2.80 Å; Cd has 4 O at 2.20–2.29 Å; Si has 4 O at 1.60–1.65 Å; Pb has 4 O at 2.30–2.44 Å.

The relaxation of SrCdSi4Pb2O12 on the coarser k-mesh, printed by the script:
step   energy/eV  volume/Å³  force/(eV/Å)  pressure/GPa  cycles
   1  -613.18723    564.853        0.3296         1.383      10
   2  -613.16085    576.215        0.3424         -0.11      11
   3  -613.22858    568.198        0.0281        -0.093      12
   4  -613.22972    568.079        0.0254        -0.036      12

VASP's OSZICAR for SrCdSi4Pb2O12, on the final 3×3×3 k-mesh:
       N       E                     dE             d eps       ncg     rms          rms(c)
DAV:   1    -0.613256934231E+03   -0.61326E+03   -0.77168E+00  7536   0.168E+01    0.127E+01
DAV:   2    -0.613243872290E+03    0.13062E-01   -0.44457E-01  9064   0.336E+00    0.817E+00
DAV:   3    -0.613240305607E+03    0.35667E-02   -0.18877E-01  8440   0.191E+00    0.129E+00
DAV:   4    -0.613230552610E+03    0.97530E-02   -0.46069E-02  9696   0.123E+00    0.696E-01
DAV:   5    -0.613230685286E+03   -0.13268E-03   -0.26172E-03  8208   0.249E-01    0.110E-01
DAV:   6    -0.613230698316E+03   -0.13029E-04   -0.24752E-04  9856   0.885E-02    0.830E-02
DAV:   7    -0.613230708037E+03   -0.97212E-05   -0.29759E-05  5152   0.380E-02
   1 F= -.61323071E+03 E0= -.61323071E+03  d E =-.116823E-94

The lowest states of the two searches for SrCdSi4Pb2O12, in the potential:
group  atoms  Å³/atom  meV/atom
P-1       40    14.12       0.0
Cc        40    14.03       3.5
P1        40    13.98       9.6
P-1       40    14.20      12.8
P1        40    14.43      13.2
P1        40    14.15      13.7
P1        20    14.17      16.8
P1        20    14.25      18.4
P1        20    14.28      20.1
P1        40    14.77      22.4
P1        40    14.33      22.5
P1        40    14.67      24.2

The lowest of them:
P-1; a 7.921, b 8.529, c 9.252, α 105.4, β 103.0, γ 101.3
Sr 2i 0.459 0.740 0.996
Cd 2i 0.558 0.765 0.519
Si 2i 0.221 0.814 0.286
Si 2i 0.785 0.985 0.947
Si 2i 0.790 0.653 0.196
Si 2i 0.783 0.458 0.428
Pb 2i 0.161 0.398 0.185
Pb 2i 0.852 0.071 0.358
O 2i 0.243 0.868 0.132
O 2i 0.746 0.491 0.259
O 2i 0.331 0.676 0.292
O 2i 0.705 0.030 0.093
O 2i 0.701 0.570 0.009
O 2i 0.321 0.200 0.175
O 2i 0.697 0.794 0.267
O 2i 0.282 0.978 0.439
O 2i 0.007 0.725 0.248
O 1a 0.000 0.000 0.000
O 2i 0.710 0.583 0.547
O 2i 0.313 0.739 0.609
O 1g 0.000 0.500 0.500
Sr has 8 O at 2.57–2.75 Å; Cd has 4 O at 2.18–2.27 Å; Si has 4 O at 1.60–1.64 Å; Pb has 4 O at 2.27–2.44 Å.

The lowest states of the two searches for Sr2CdSi5Pb3O16, in the potential:
group  atoms  Å³/atom  meV/atom
P1        27    15.44       0.0
P1        54    14.81       0.4
P1        27    15.02       0.5
P1        54    15.39       3.3
P1        54    14.79       3.8
P1        54    15.37       4.2
P1        27    15.79       4.4
P1        54    15.03       5.4
P1        54    15.07       5.6
P1        54    14.89       6.1
P1        54    15.00       6.2
P1        54    15.02       6.4

The lowest of them:
P1; a 6.998, b 7.259, c 8.739, α 98.0, β 91.3, γ 108.1
Sr 0.663 0.213 0.571
Sr 0.452 0.901 0.863
Cd 0.002 0.543 0.856
Si 0.094 0.671 0.523
Si 0.970 0.965 0.716
Si 0.320 0.347 0.743
Si 0.965 0.407 0.202
Si 0.606 0.048 0.210
Pb 0.476 0.412 0.080
Pb 0.036 0.957 0.135
Pb 0.569 0.682 0.476
O 0.707 0.934 0.081
O 0.052 0.878 0.859
O 0.544 0.947 0.360
O 0.466 0.249 0.831
O 0.081 0.589 0.338
O 0.082 0.202 0.732
O 0.731 0.932 0.696
O 0.316 0.539 0.864
O 0.407 0.378 0.578
O 0.424 0.094 0.121
O 0.019 0.866 0.547
O 0.871 0.490 0.066
O 0.323 0.749 0.594
O 0.113 0.286 0.139
O 0.941 0.511 0.611
O 0.775 0.265 0.283
Sr has 6 or 7 O at 2.39–2.75 Å; Cd has 4 O at 2.10–2.35 Å; Si has 4 O at 1.59–1.68 Å; Pb has 4 or 5 O at 2.17–2.66 Å.

The lowest states of the two searches for Sr2CdSi5Pb2O15, in the potential:
group  atoms  Å³/atom  meV/atom
P1        50    14.45       0.0
P1        50    14.36       1.0
P1        50    14.54       1.8
P1        50    14.73       2.2
P1        50    14.39       3.4
P1        50    14.28       3.6
P1        50    14.49       3.8
P1        50    14.67       4.8
P1        50    14.81       6.0
P1        50    14.50       6.3
P1        50    14.73       6.5
P1        50    14.38       6.6

The lowest of them:
P1; a 7.982, b 8.057, c 11.468, α 91.5, β 96.9, γ 98.9
Sr 0.371 0.684 0.757
Sr 0.490 0.231 0.677
Sr 0.522 0.805 0.337
Sr 0.757 0.028 0.953
Cd 0.984 0.333 0.578
Cd 0.082 0.728 0.444
Si 0.521 0.647 0.070
Si 0.099 0.928 0.736
Si 0.149 0.275 0.833
Si 0.712 0.616 0.562
Si 0.731 0.967 0.656
Si 0.325 0.099 0.348
Si 0.345 0.448 0.465
Si 0.879 0.776 0.190
Si 0.957 0.121 0.281
Si 0.511 0.314 0.951
Pb 0.231 0.972 0.038
Pb 0.857 0.569 0.856
Pb 0.143 0.474 0.166
Pb 0.697 0.337 0.281
O 0.559 0.728 0.950
O 0.181 0.852 0.854
O 0.571 0.949 0.730
O 0.930 0.845 0.069
O 0.673 0.711 0.179
O 0.708 0.820 0.548
O 0.043 0.413 0.775
O 0.670 0.551 0.688
O 0.271 0.467 0.587
O 0.677 0.334 0.881
O 0.353 0.368 0.859
O 0.493 0.103 0.283
O 0.758 0.152 0.608
O 0.362 0.248 0.453
O 0.927 0.233 0.392
O 0.148 0.828 0.628
O 0.893 0.921 0.746
O 0.900 0.919 0.300
O 0.252 0.533 0.356
O 0.973 0.629 0.246
O 0.355 0.684 0.128
O 0.874 0.560 0.513
O 0.544 0.542 0.467
O 0.526 0.442 0.066
O 0.843 0.183 0.169
O 0.479 0.123 0.983
O 0.080 0.183 0.943
O 0.284 0.919 0.400
O 0.161 0.147 0.261
O 0.169 0.134 0.728
Sr has 7 or 8 O at 2.40–2.94 Å; Cd has 5 O at 2.17–2.49 Å; Si has 4 O at 1.58–1.67 Å; Pb has 3 or 4 O at 2.24–2.54 Å.

The lowest states of the two searches for Sr2CdSi4Pb2O13, in the potential:
group  atoms  Å³/atom  meV/atom
P1        22    15.08       0.0
P1        22    15.01       9.6
P1        22    14.93      16.4
P1        22    14.04      17.0
P1        44    15.09      19.1
P1        44    15.15      19.8
P1        44    14.91      19.8
P1        44    15.08      19.9
P1        44    14.91      24.4
P1        22    15.06      25.3
P1        44    14.77      25.4
P1        22    14.75      25.7

The lowest of them:
P1; a 5.741, b 7.481, c 8.460, α 106.0, β 93.0, γ 106.4
Sr 0.231 0.023 0.699
Sr 0.996 0.463 0.506
Cd 0.775 0.103 0.119
Si 0.663 0.828 0.551
Si 0.944 0.783 0.245
Si 0.820 0.233 0.820
Si 0.339 0.192 0.382
Pb 0.310 0.474 0.132
Pb 0.597 0.593 0.811
O 0.874 0.440 0.783
O 0.343 0.301 0.577
O 0.385 0.746 0.575
O 0.606 0.225 0.326
O 0.996 0.577 0.222
O 0.056 0.218 0.924
O 0.836 0.740 0.648
O 0.775 0.068 0.633
O 0.853 0.826 0.080
O 0.162 0.269 0.275
O 0.719 0.784 0.361
O 0.187 0.959 0.357
O 0.587 0.171 0.913
Sr has 7 O at 2.43–2.79 Å; Cd has 5 O at 2.16–2.52 Å; Si has 4 O at 1.59–1.67 Å; Pb has 3 or 4 O at 2.19–2.53 Å.

The lowest states of the two searches for SrCdSi5Pb2O14, in the potential:
group  atoms  Å³/atom  meV/atom
C2        46    12.92       0.0
P1        46    13.05       0.2
C2        46    12.98       0.7
P1        46    13.01       1.8
C2        46    13.02       2.5
P1        46    13.05       3.1
P1        23    13.78       8.1
P1        23    14.18      10.7
P1        23    14.17      12.3
P1        46    15.07      13.6
P1        23    13.72      14.0
P1        23    14.88      16.4

The lowest of them:
C2; a 17.041, b 8.005, c 10.259, α 90.0, β 121.9, γ 90.0
Sr 4c 0.999 0.566 0.765
Cd 2b 0.000 0.256 0.500
Cd 2a 0.000 0.204 0.000
Si 4c 0.634 0.391 0.157
Si 4c 0.877 0.906 0.338
Si 4c 0.977 0.988 0.694
Si 4c 0.670 0.011 0.154
Si 4c 0.836 0.520 0.342
Pb 4c 0.804 0.250 0.558
Pb 4c 0.184 0.215 0.941
O 4c 0.928 0.096 0.295
O 4c 0.602 0.517 0.017
O 4c 0.956 0.820 0.307
O 4c 0.056 0.162 0.257
O 4c 0.067 0.855 0.226
O 4c 0.901 0.993 0.502
O 4c 0.660 0.983 0.298
O 4c 0.858 0.460 0.217
O 4c 0.905 0.430 0.507
O 4c 0.733 0.457 0.302
O 4c 0.835 0.721 0.360
O 4c 0.597 0.902 0.007
O 4c 0.648 0.207 0.101
O 4c 0.774 0.971 0.192
Sr has 6 O at 2.43–2.60 Å; Cd has 4 or 6 O at 2.17–2.30 Å; Si has 4 or 5 O at 1.59–1.91 Å; Pb has 3 or 5 O at 2.23–2.69 Å.

The lowest states of the two searches for SrCdSi3Pb2O10, in the potential:
group  atoms  Å³/atom  meV/atom
P1        17    16.08       0.0
P1        17    16.08       0.0
P1        34    16.45       3.3
P1        34    16.45       3.7
P1        34    16.45       3.7
P1        34    15.60       3.8
P1        17    16.49       3.9
P1        17    16.51       3.9
P1        17    15.46       5.2
P1        17    15.46       5.2
P1        17    15.82       5.3
P1        34    16.02       7.5

The lowest of them:
P1; a 5.254, b 7.146, c 8.166, α 81.5, β 72.6, γ 69.4
Sr 0.390 0.781 0.362
Cd 0.639 0.201 0.484
Si 0.056 0.128 0.745
Si 0.991 0.493 0.516
Si 0.964 0.975 0.131
Pb 0.281 0.309 0.126
Pb 0.652 0.816 0.802
O 0.158 0.749 0.139
O 0.018 0.364 0.699
O 0.018 0.102 0.265
O 0.289 0.391 0.376
O 0.787 0.086 0.722
O 0.727 0.487 0.462
O 0.072 0.088 0.943
O 0.960 0.718 0.552
O 0.627 0.018 0.172
O 0.359 0.991 0.628
Sr has 6 O at 2.44–2.75 Å; Cd has 5 O at 2.20–2.41 Å; Si has 4 O at 1.58–1.66 Å; Pb has 3 O at 2.22–2.32 Å.
